# A search for the easiest hydrolysis for F1-1: BaCaPb4Br2O5

Its self-consistent runs, the preliminary ones and those for corrections included. Energies and band edges depend on the cutoff and k-points, and different programs and functionals share no zero
| Program | Functional | Cutoff (eV) | Cell | Å³/atom | k-points | Energy (eV) | Pressure (GPa) | Largest force (eV/Å) |
| --- | --- | --- | --- | --- | --- | --- | --- | --- |
| VASP | r2scan+rvv10 (spin) | 500 | Ca1O1 | 13.799 | 16 | −24.02246 |  | 0.0000 |
| VASP | r2scan+rvv10 | 600 | Ca1O1 | 13.624 | 10 | −24.03012 | 0.025 | 0.0000 |
| VASP | r2scan+rvv10 | 600 | Ca1O1 | 13.624 | 35 | −24.03063 | 0.027 | 0.0000 |
| VASP | r2scan+rvv10 (spin) | 500 | Pb2O2 | 21.230 | 15 | −127.69111 |  | 0.1246 |
| VASP | r2scan+rvv10 | 600 | Pb2O2 | 19.862 | 9 | −127.71699 | 0.053 | 0.0000 |
| VASP | r2scan+rvv10 | 600 | Pb2O2 | 19.862 | 39 | −127.71954 | 0.024 | 0.0107 |
| VASP | r2scan+rvv10 (spin) | 500 | Ba8Br12O2 | 33.883 | 4 | −446.03759 |  | 0.0298 |
| VASP | r2scan+rvv10 | 600 | Ba8Br12O2 | 33.075 | 4 | −446.09392 | 0.010 | 0.0030 |
| VASP | r2scan+rvv10 | 600 | Ba8Br12O2 | 33.075 | 9 | −446.09965 | 0.012 | 0.0045 |
| VASP | r2scan+rvv10 (spin) | 500 | Pb26Br12O20 | 25.391 | 4 | −1789.74697 |  | 0.0701 |
| VASP | r2scan+rvv10 | 600 | Pb26Br12O20 | 23.958 | 3 | −1790.13455 | 0.042 | 0.0099 |
| VASP | r2scan+rvv10 | 600 | Pb26Br12O20 | 23.958 | 6 | −1790.12357 | 0.028 | 0.0126 |
| VASP | r2scan+rvv10 | 600 | O1H2 | 650.000 | 1 | −15.06425 | −0.002 | 0.0013 |
| VASP | r2scan+rvv10 | 600 | O1H2 | 650.000 | 1 | −15.06426 | −0.002 | 0.0012 |
| VASP | r2scan+rvv10 | 600 | H1Br1 | 975.000 | 1 | −16.70240 | −0.000 | 0.0005 |
| VASP | r2scan+rvv10 (spin) | 500 | Ba4H4Br4O4 | 21.901 | 8 | −234.14913 |  | 0.1437 |
| VASP | r2scan+rvv10 | 600 | Ba4H4Br4O4 | 21.234 | 6 | −234.20992 | −0.004 | 0.0035 |
| VASP | r2scan+rvv10 | 600 | Ba4H4Br4O4 | 21.234 | 18 | −234.21177 | −0.046 | 0.0040 |
